# The filling of voids for S4: Y2V4Cu3O16

Its self-consistent runs, the preliminary ones and those for corrections included. Energies and band edges depend on the cutoff and k-points, and different programs and functionals share no zero
| Program | Functional | Cutoff (eV) | Cell | Å³/atom | k-points | Energy (eV) | Pressure (GPa) | Largest force (eV/Å) |
| --- | --- | --- | --- | --- | --- | --- | --- | --- |
| VASP | r2scan+rvv10 (spin) | 600 | Y2Cu3V4O16 | 11.585 | 13 | −289.41838 | 0.028 | 0.0243 |
| VASP | r2scan+rvv10 (spin) | 600 | Y2Cu3V4O16 | 11.585 | 52 | −289.41844 | 0.027 | 0.0247 |
| VASP | r2scan+rvv10 (spin) | 500 | Y2Cu3V4O16Li1 | 11.628 | 13 | −295.98773 |  | 1.1982 |
| VASP | r2scan+rvv10 (spin) | 600 | Y2Cu3V4O16Li1 | 11.535 | 16 | −296.16557 | −0.014 | 0.0236 |
| VASP | r2scan+rvv10 (spin) | 600 | Y2Cu3V4O16Li1 | 11.535 | 52 | −296.16614 | −0.014 | 0.0233 |
| VASP | r2scan+rvv10 (spin) | 500 | Y2Cu3V4O16Li1 | 11.681 | 13 | −295.95624 |  | 1.4975 |
| VASP | r2scan+rvv10 (spin) | 600 | Y2Cu3V4O16Li1 | 11.470 | 13 | −296.23130 | −0.052 | 0.0222 |
| VASP | r2scan+rvv10 (spin) | 600 | Y2Cu3V4O16Li1 | 11.470 | 52 | −296.23078 | −0.019 | 0.0218 |
| VASP | r2scan+rvv10 (spin) | 500 | Y2Cu3V4O16Li1 | 11.470 | 13 | −296.16851 |  | 0.0249 |
| VASP | r2scan+rvv10 (spin) | 600 | Y2Cu3V4O16Li1 | 11.464 | 22 | −296.23103 | 0.027 | 0.0133 |
| VASP | r2scan+rvv10 (spin) | 600 | Y2Cu3V4O16Li1 | 11.464 | 52 | −296.23071 | 0.011 | 0.0136 |
| VASP | r2scan+rvv10 | 500 | Y2Cu3V4O16Li1 | 11.464 | 22 | −295.56619 |  | 0.7097 |
| VASP | r2scan+rvv10 (spin) | 500 | Y2Cu3V4O16Li1 | 11.464 | 22 | −296.16739 |  | 0.0230 |
| VASP | r2scan+rvv10 (spin) | 500 | Y2Cu3V4O16Li1 | 11.464 | 22 | −296.15900 |  | 0.0828 |
| VASP | r2scan+rvv10 (spin) | 600 | Y2Cu3V4O16Li1 | 11.464 | 42 | −296.23098 | 0.011 | 0.0136 |
| VASP | r2scan+rvv10 (spin) | 600 | Y2Cu3V4O16Li1 | 11.473 | 22 | −296.22457 | 0.010 | 0.0151 |
| VASP | r2scan+rvv10 (spin) | 600 | Y2Cu3V4O16Li1 | 11.473 | 42 | −296.22450 | −0.050 | 0.0150 |
| VASP | r2scan+rvv10 (spin) | 500 | Cu2O2 | 10.677 | 42 | −35.73753 |  | 0.0055 |
| VASP | r2scan+rvv10 (spin) | 600 | Cu2O2 | 10.638 | 57 | −35.72753 | −0.049 | 0.0028 |
| VASP | r2scan+rvv10 | 500 | Cu2O2 | 10.638 | 86 | −35.61277 |  | 0.0047 |
| VASP | r2scan+rvv10 (spin) | 500 | Cu2O2 | 10.638 | 86 | −35.73979 |  | 0.0046 |
| VASP | r2scan+rvv10 (spin) | 500 | Cu2O2 | 10.638 | 86 | −35.78829 |  | 0.0045 |
| VASP | r2scan+rvv10 (spin) | 500 | Cu4O4 | 10.638 | 48 | −71.57899 |  | 0.0021 |
| VASP | r2scan+rvv10 (spin) | 500 | Cu4O4 | 10.638 | 48 | −71.57279 |  | 0.0023 |
| VASP | r2scan+rvv10 (spin) | 500 | Cu4O4 | 10.638 | 50 | −71.60525 |  | 0.1669 |
| VASP | r2scan+rvv10 (spin) | 500 | Cu2O2 | 10.638 | 95 | −35.73916 |  | 0.0037 |
| VASP | r2scan+rvv10 (spin) | 500 | Cu8O8 | 10.638 | 24 | −143.19532 |  | 0.0030 |
| VASP | r2scan+rvv10 (spin) | 500 | Cu4O4 | 10.638 | 44 | −71.63943 |  | 0.0031 |
| VASP | r2scan+rvv10 (spin) | 500 | Cu2O2 | 10.638 | 88 | −35.73871 |  | 0.0046 |
| VASP | r2scan+rvv10 (spin) | 600 | Cu4O4 | 10.656 | 21 | −71.61366 | 0.122 | 0.0061 |
| VASP | r2scan+rvv10 | 600 | Cu2O2 | 10.624 | 57 | −35.60777 | −0.077 | 0.0116 |
| VASP | r2scan+rvv10 (spin) | 600 | Cu4O4 | 10.656 | 58 | −71.61345 | −0.018 | 0.0073 |
| VASP | r2scan+rvv10 | 600 | Cu2O2 | 10.624 | 728 | −35.60752 | −0.065 | 0.0120 |
| VASP | r2scan+rvv10 (spin) | 500 | V2Cu2O6 | 9.872 | 14 | −106.99961 |  | 0.2339 |
| VASP | r2scan+rvv10 | 600 | V2Cu2O6 | 9.734 | 14 | −107.05013 | 0.247 | 0.0099 |
| VASP | r2scan+rvv10 | 600 | V2Cu2O6 | 9.734 | 40 | −107.05047 | 0.127 | 0.0084 |
| VASP | r2scan+rvv10 (spin) | 500 | V2Cu2O6 | 9.734 | 18 | −107.01889 |  | 0.0169 |
| VASP | r2scan+rvv10 | 500 | V2Cu2O6 | 9.734 | 18 | −107.01889 |  | 0.0194 |
| VASP | r2scan+rvv10 (spin) | 500 | V2Cu1O6 | 10.893 | 31 | −96.20524 |  | 0.5282 |
| VASP | r2scan+rvv10 (spin) | 600 | V2Cu1O6 | 10.672 | 31 | −96.25781 | 0.055 | 0.0121 |
| VASP | r2scan+rvv10 (spin) | 600 | V2Cu1O6 | 10.672 | 148 | −96.25689 | 0.230 | 0.0130 |
| VASP | r2scan+rvv10 | 500 | V2Cu1O6 | 10.672 | 58 | −95.91128 |  | 0.3575 |
| VASP | r2scan+rvv10 (spin) | 500 | V2Cu1O6 | 10.672 | 58 | −96.22367 |  | 0.0237 |
| VASP | r2scan+rvv10 (spin) | 500 | V4Cu2O12 | 10.672 | 30 | −192.45794 |  | 0.0429 |
| VASP | r2scan+rvv10 (spin) | 500 | V4Cu2O12 | 10.672 | 31 | −192.47179 |  | 0.0432 |
| VASP | r2scan+rvv10 (spin) | 500 | V2Cu1O6 | 10.672 | 61 | −96.22383 |  | 0.0233 |
| VASP | r2scan+rvv10 (spin) | 600 | V4Cu2O12 | 10.672 | 62 | −192.53387 | 0.182 | 0.0554 |
| VASP | r2scan+rvv10 (spin) | 500 | Li6V2O8 | 10.429 | 12 | −143.33519 |  | 0.3984 |
| VASP | r2scan+rvv10 | 600 | Li6V2O8 | 10.380 | 10 | −143.42132 | −0.054 | 0.0222 |
| VASP | r2scan+rvv10 | 600 | Li6V2O8 | 10.380 | 30 | −143.42128 | −0.153 | 0.0223 |
| VASP | r2scan+rvv10 (spin) | 500 | Y2V2O8 | 13.346 | 6 | −157.86786 |  | 0.3631 |
| VASP | r2scan+rvv10 | 600 | Y2V2O8 | 13.202 | 6 | −157.92744 | −0.008 | 0.0101 |
| VASP | r2scan+rvv10 | 600 | Y2V2O8 | 13.202 | 18 | −157.92775 | 0.026 | 0.0113 |
| VASP | r2scan+rvv10 (spin) | 600 | Y2Cu3V4O16Li1 | 11.464 | 42 | −296.23097 | 0.023 | 0.0144 |
